# Thermal expansion and heat capacity: Sr3V5F26, polymorph S33

The nominal charges in Sr3V5F26 are Sr +2, V +4 and F -1.

Thermal expansion and heat capacity of polymorph S33, from harmonic phonons in the learned potential
| At 300 K | Value | Error bar | The bar covers |
| --- | --- | --- | --- |
| Volume expansion, first order (10⁻⁶/K) | 43.2 | ±6.5 | supercell, mesh and strain; the two theories |
| Volume expansion, quasi-harmonic over volume (10⁻⁶/K) | 49.8 | ±6.6 | the two theories; the fit's range |
| Grüneisen parameter, αBV/Cv | 0.64 | ±0.10 | supercell, mesh and strain; the two theories |
| Cp (J/(K mol of atoms)) | 20.67 | ±0.11 | supercell, mesh and strain; the expansion's bar |
| Vibrational entropy (J/(K mol of atoms)) | 25.32 | ±0.01 | supercell, mesh and strain |
| Static bulk modulus (GPa) | 35.4 | ±0.4 | supercell, mesh and strain |
| Bulk modulus, quasi-harmonic over volume (GPa) | 32.6 | ±0.4 | the fit's range |
| Cp (J/(g K)) | 0.695 | ±0.004 | supercell, mesh and strain; the expansion's bar |
| Debye temperature of the hot limit, from the mean square frequency (K) | 680 | not calculated | nothing |

Linear expansion of S33 at 300 K, to first order (10⁻⁶/K)
| Run | Along a | Along b | Along c | Least principal value | Middle | Greatest |
| --- | --- | --- | --- | --- | --- | --- |
| Main | −0.7 | 24.7 | −6.0 | −9.3 | −5.3 | 57.9 |
| Repeated with other settings | 8.0 | 24.0 | −6.1 | −6.7 | 2.5 | 47.7 |

Against temperature
| T (K) | Volume expansion, first order (10⁻⁶/K) | Volume expansion, quasi-harmonic over volume (10⁻⁶/K) | Cp, first order (J/(g K)) | Bulk modulus, quasi-harmonic over volume (GPa) |
| --- | --- | --- | --- | --- |
| 100 | 25.2 | 27.0 | 0.355 | 35.0 |
| 200 | 38.1 | 41.9 | 0.580 | 33.9 |
| 300 | 43.2 | 49.8 | 0.695 | 32.6 |
| 400 | 45.7 | 55.4 | 0.757 | 31.4 |

Sources of the error bar on the first-order volume expansion of S33, added in quadrature
| Source | Arithmetic | Change (10⁻⁶/K) |
| --- | --- | --- |
| supercell, mesh and strain | 43.54 − 43.22 | 0.32 |
| the two theories | 49.76 − 43.22 | 6.54 |

Limits and warnings
No bar covers anharmonicity beyond the quasi-harmonic level or the functional's error.
For these phonons DFT's structure of S33 was relaxed afresh in the learned potential, which changed it by 4.2% in volume and up to 0.83 Å in an atom's place. The phonons are those of the result, which can differ from the search's structure too.
The potential has no spins, so magnetic order, its heat capacity and its coupling to the lattice are left out.
In S33 52% of the rms force at 600 K isn't harmonic, so its values at that temperature and above are rough.
For F in S33 43% of the rms force isn't harmonic at 300 K, so that element's motion is rough from there.
No separate long-range electric term is added to the phonons, so the splitting of longitudinal from transverse optical modes is missing at Γ and rough near it.
Values above room temperature assume that the phase survives.

Wall time and hardware
The relaxation and the phonons at rest, under strain and at each volume, with their tests, in the learned potential, for S33 (34 atoms in the cell): 118 s on one H100 and 20 CPU cores, both shared with up to five other calculations.


Relaxed in the learned potential, S33 has the same structure as S42 and S4, with no atom over 0.01 Å from its counterpart. So
  these values are that one structure's, and can't tell those polymorphs apart.